# Thermal conductivity of the lattice: Os5Pd3, polymorph S3

Os5Pd3 is treated as an alloy, with no charges.

Thermal conductivity of the lattice of polymorph S3, from three-phonon and isotope scattering in the learned potential (phono3py, relaxation times, with the terms between branches)
| T (K) | Mean over directions (W/(m K)) | Share from coherence between branches |
| --- | --- | --- |
| 100 | 35.4 | 0% |
| 200 | 21.6 | 1% |
| 300 | 15.5 | 2% |
| 600 | 8.59 | 5% |
| 900 | 6.06 | 9% |

At 300 K, in W/(m K)
| Mean | Error bar | Along a | Along b | Along c | Mean with 30 nm grains |
| --- | --- | --- | --- | --- | --- |
| 16 | ±3 | 20.2 | 20.2 | 6.23 | 8.77 |

Sources of the error bar of S3, added in quadrature
| Source | Arithmetic | Change (W/(m K)) |
| --- | --- | --- |
| Mesh | 15.571 − 15.541 | 0.030 |
| Range of the constants | 18.204 − 15.571 | 2.633 |

Diffusivity κ/C and effusivity √(κC) of S3, from the mean conductivity and the harmonic heat capacity
| T (K) | κ (W/(m K)) | C (MJ/(m³ K)) | Diffusivity (mm²/s) | Effusivity (W √s/(m² K)) |
| --- | --- | --- | --- | --- |
| 100 | 35.4 | 1.88 | 18.8 | 8160 |
| 300 | 15.5 | 2.76 | 5.63 | 6550 |
| 600 | 8.59 | 2.87 | 2.99 | 4960 |

The modes of S3 at 300 K, with medians weighted by the heat carried as particles
| Median frequency (THz) | Speed (km/s) | Lifetime (ps) | Mean free path (nm) |
| --- | --- | --- | --- |
| 4.2 | 1.60 | 15 | 24 |

Anharmonicity of S3
| T (K) | Width ÷ frequency, capped at 100%, mean by heat capacity | Heat capacity in overdamped modes | Anharmonic share of the rms force |
| --- | --- | --- | --- |
| 100 | 0.1% | 0.0% | 9% |
| 300 | 0.4% | 0.0% | 14% |
| 600 | 0.9% | 0.0% | 20% |

Limits and warnings
The bar is the mean's alone, and covers the mesh and the range of the third-order constants, but those constants weren't tested against DFT for S3. It doesn't cover the harmonic supercell's size, four-phonon scattering, the shift of frequencies with temperature or defects, which may matter more.
In S3 a shorter range for the third-order constants changes the value by 17%, so it isn't converged in that range.
This is the lattice's part alone. If it is a metal, as in the DFT that relaxed it, the electrons carry heat too and scatter the phonons, and both are left out.
The values are for a perfect crystal, and assume that the phase survives at each temperature.

Wall time and hardware
The test of anharmonicity, the third-order constants and phono3py's three runs, in the learned potential, for S3 (16 atoms in the cell): 1,072 s on one H100 and 20 CPU cores, both shared with up to five other calculations.


The mesh misses the longest sound waves, which its part of the bar doesn't cover. In other structures that left the conductivity
  too low as a rule, most of all when cold.